# Phonons of RuO2 in DFT: TaTlRuO5

Calculated with VASP (r²SCAN+rVV10) and phonopy.

## The displacements

| Run | Atom | Displacement (Å) | Energy above the undisplaced cell (meV) | Restoring force over displacement (eV/Å²) | Electronic steps |
| --- | --- | --- | --- | --- | --- |
| 1 | O 1 | 0.0164 0.0000 0.0114 | 3.22 | 16.138 | 17 |
| 2 | Ru 65 | 0.0164 0.0000 0.0114 | 5.81 | 29.451 | 17 |
| 3 | O 1 | −0.0164 0.0000 −0.0114 | 3.02 | 15.650 | 17 |
| 4 | Ru 65 | −0.0164 0.0000 −0.0114 | 5.81 | 29.443 | 17 |

## The run that the report quotes

```
DAV:  11    -0.128333148095E+04    0.14967E-02   -0.57802E-03 23280   0.371E-01    0.161E-01
DAV:  12    -0.128333165167E+04   -0.17072E-03   -0.13630E-03 22784   0.166E-01    0.131E-01
DAV:  13    -0.128333155200E+04    0.99666E-04   -0.45943E-04 22024   0.132E-01    0.828E-02
DAV:  14    -0.128333151567E+04    0.36328E-04   -0.25048E-04 21904   0.760E-02    0.390E-02
DAV:  15    -0.128333151464E+04    0.10329E-05   -0.80319E-05 21440   0.495E-02    0.296E-02
DAV:  16    -0.128333150509E+04    0.95467E-05   -0.21501E-05 14312   0.281E-02    0.100E-02
DAV:  17    -0.128333150641E+04   -0.13133E-05   -0.74018E-06 10384   0.144E-02
   1 F= -.12833315E+04 E0= -.12832166E+04  d E =-.229851E+00
```

```
  FREE ENERGIE OF THE ION-ELECTRON SYSTEM (eV)
  ---------------------------------------------------
  free  energy   TOTEN  =     -1283.33150641 eV

  energy  without entropy=    -1283.10165560  energy(sigma->0) =    -1283.21658100
 POSITION                                       TOTAL-FORCE (eV/Angst)
 -----------------------------------------------------------------------------------
     -5.33460      0.86847      7.76464        -0.084301      0.043765     -0.021311
      3.59765      0.86847      4.65878        -0.003951      0.003355      0.003108
      3.59765      0.86847      7.76464        -0.005602      0.003856      0.000058
     -5.33460      0.86847      4.65878        -0.004747      0.004297     -0.000225
     -0.86847      0.86847      7.76464        -0.004362      0.005229      0.000360
     -0.86847      0.86847     10.87049        -0.005750      0.006966     -0.002087
     -0.86847      0.86847      1.55293        -0.001529      0.009192     -0.000032
     -0.86847      0.86847      4.65878        -0.005499      0.003392      0.000924
     -5.33460      5.33460      7.76464        -0.003985      0.004460      0.000409
     -5.33460      5.33460     10.87049         0.000333      0.005696      0.000921
      3.59765      5.33460      7.76464        -0.003758      0.003891     -0.000537
      3.59765      5.33460     10.87049        -0.004293      0.007220     -0.001427
     -0.86847      5.33460      7.76464        -0.004918      0.004533     -0.004020
     -0.86847      5.33460     10.87049        -0.006258      0.003341     -0.005328
     -0.86847      5.33460     13.97635        -0.003678      0.003709      0.002410
     -0.86847      5.33460      4.65878        -0.001113     -0.001659     -0.006859
      0.86847      3.59765     13.97635        -0.082064      0.042124     -0.020683
      0.86847      3.59765      4.65878         0.004324     -0.004886     -0.000344
      0.86847      3.59765      7.76464         0.004364     -0.006037      0.000255
      0.86847      3.59765     10.87049         0.005008     -0.005422      0.003445
     -3.59765      3.59765      7.76464         0.008273     -0.000611      0.000636
     -3.59765      3.59765     10.87049         0.002583     -0.001532     -0.001129
      5.33460      3.59765      7.76464         0.004607     -0.003966     -0.000554
      5.33460      3.59765     10.87049         0.003435     -0.005633      0.000670
      0.86847      8.06378     13.97635         0.005308     -0.004880      0.000257
      0.86847      8.06378     17.08220         0.008909     -0.002551      0.000167
      0.86847      8.06378      7.76464         0.005770     -0.005107      0.000094
      0.86847      8.06378     10.87049         0.005843     -0.002894     -0.001082
      5.33460      8.06378     13.97635         0.003568     -0.004039     -0.004071
     -3.59765      8.06378     10.87049         0.008645     -0.011522     -0.005521
     -3.59765      8.06378     13.97635         0.004440     -0.004575      0.002781
      5.33460      8.06378     10.87049         0.003256     -0.006033     -0.006728
     -5.83072      3.10154      6.21171        -0.037194      0.001426     -0.041965
     -5.83072      3.10154      9.31757        -0.070564     -0.031809     -0.073133
      3.10154      3.10154      6.21171         0.003758      0.005011     -0.004565
      3.10154      3.10154      9.31757         0.003336      0.004700     -0.005795
     -1.36459      3.10154      6.21171         0.004191      0.004046      0.000730
     -1.36459      3.10154      9.31757         0.004852      0.004531     -0.000162
     -1.36459      3.10154     12.42342         0.008267      0.001444      0.002104
     -1.36459      3.10154      3.10586         0.003945      0.000754     -0.001880
      3.10154      7.56767     12.42342         0.004361      0.004019     -0.000805
     -5.83072      7.56767      9.31757         0.005407      0.005299      0.000510
     -5.83072      7.56767     12.42342         0.005532      0.006592      0.002347
      3.10154      7.56767      9.31757         0.004826      0.002326     -0.001297
     -1.36459      7.56767      6.21171         0.001891      0.007423      0.000276
     -1.36459      7.56767      9.31757        -0.006919     -0.001820      0.004334
     -1.36459      7.56767     12.42342         0.002915      0.004309     -0.004273
     -1.36459      7.56767     15.52928         0.002792      0.004484     -0.002738
     -7.56767      1.36459      6.21171        -0.087283     -0.048840     -0.085370
      1.36459      1.36459      3.10586        -0.048062     -0.009230     -0.039988
      1.36459      1.36459      6.21171        -0.004837     -0.003808     -0.004598
      1.36459      1.36459      9.31757        -0.004750     -0.003574     -0.005000
     -3.10154      1.36459      6.21171        -0.004820     -0.008099     -0.000819
     -3.10154      1.36459      9.31757        -0.000935     -0.007508      0.001421
      5.83072      1.36459      6.21171        -0.003449     -0.003309      0.000214
     -3.10154      1.36459      3.10586        -0.004433     -0.004154     -0.000109
      1.36459      5.83072     12.42342        -0.004057     -0.006474     -0.001538
     -7.56767      5.83072      9.31757        -0.003640     -0.002616      0.001310
      1.36459      5.83072      6.21171        -0.003062     -0.003675      0.001309
      1.36459      5.83072      9.31757        -0.003384     -0.004175     -0.000383
     -3.10154      5.83072      6.21171        -0.016613     -0.011127      0.002819
     -3.10154      5.83072      9.31757        -0.006965     -0.001971      0.001007
     -3.10154      5.83072     12.42342        -0.006424     -0.004887     -0.002806
      5.83072      5.83072      9.31756        -0.005829     -0.004032     -0.004327
     -6.71561      2.23306      7.75322         0.443482      0.002699      0.393686
      2.23306      2.23306      4.65878         0.024431      0.003082     -0.056407
      2.23306      2.23306      7.76464        -0.002302      0.002509      0.001998
      2.23306      2.23306     10.87049         0.023975      0.002688     -0.057574
     -2.23306      2.23306      7.76464        -0.003658     -0.001083      0.001712
     -2.23306      2.23306     10.87049         0.000318     -0.001471     -0.002448
      6.69919      2.23306      7.76464        -0.004104     -0.000160      0.002137
     -2.23306      2.23306      4.65878         0.000330      0.002898     -0.001954
      2.23306      6.69919     13.97635        -0.000728     -0.000057      0.001787
     -6.69919      6.69919     10.87049        -0.005356      0.001040     -0.004571
      2.23306      6.69919      7.76464         0.000170     -0.000473      0.001810
      2.23306      6.69919     10.87049        -0.000823      0.001021      0.000463
     -2.23306      6.69919      7.76464         0.007221      0.000044     -0.004643
     -2.23306      6.69919     10.87049        -0.001916      0.003569      0.006060
     -2.23306      6.69919     13.97635         0.001097      0.001327      0.003635
      6.69919      6.69919     10.87049        -0.001946      0.003382      0.005493
     -4.46613      0.00000      6.21171        -0.004066      0.020224      0.025442
      4.46613      0.00000      3.10586        -0.011785      0.027490     -0.023250
      4.46613      0.00000      6.21171        -0.001683      0.002479      0.005620
     -4.46613      0.00000      3.10586         0.000623      0.000603      0.001438
      0.00000      0.00000      6.21171        -0.001366     -0.002325      0.005730
      0.00000      0.00000      9.31757         0.000883     -0.000050      0.002536
      0.00000      0.00000      0.00000        -0.025552     -0.042540     -0.005100
      0.00000      0.00000      3.10586         0.009730     -0.006475      0.005661
     -4.46613      4.46613      6.21171         0.009454     -0.006589      0.006456
     -4.46613      4.46613      9.31757        -0.025802     -0.041263     -0.004837
      4.46613      4.46613      6.21171         0.000721     -0.000121      0.002605
      4.46613      4.46613      9.31757        -0.001855     -0.002722      0.005743
      0.00000      4.46613      6.21171         0.001298      0.000060      0.001571
      0.00000      4.46613      9.31757        -0.000747      0.002290      0.006195
      0.00000      4.46613     12.42342        -0.011617      0.028523     -0.024876
      0.00000      4.46613      3.10586        -0.004136      0.020471      0.026496
 -----------------------------------------------------------------------------------
    total drift:                               -0.000368     -0.001162     -0.001318
```

## Frequencies at the wave vectors that the supercell holds, in THz

(0.000, 0.500, 0.500): 1.50 1.50 4.45 4.45 8.22 8.22 9.55 9.55 14.22 14.22 15.89 15.89 17.75 17.75 19.53 19.53 20.13 20.13

(0.250, −0.250, −0.250): 3.82 5.01 6.54 7.58 7.83 8.64 9.42 11.09 11.94 12.57 15.41 15.63 16.03 17.34 18.86 19.22 19.46 20.59

(0.000, 0.500, 0.000): 4.18 4.18 5.47 5.47 6.91 6.91 9.86 9.86 12.79 12.79 14.70 14.70 17.35 17.35 19.08 19.08 20.68 20.68

(0.500, 0.500, 0.000): 5.59 5.59 6.67 6.67 9.48 9.48 10.72 10.72 12.75 12.75 16.07 16.07 16.47 16.47 18.98 18.98 19.10 19.10

(0.500, 0.500, 0.500): 6.40 6.40 6.43 6.43 9.48 9.48 9.96 9.96 10.92 10.92 15.33 15.33 16.25 16.25 18.54 18.54 18.74 18.74

(0.500, 0.000, 0.000): 6.61 6.61 7.06 7.06 9.76 9.76 10.80 10.80 11.50 11.50 15.50 15.50 15.72 15.72 17.92 17.92 18.65 18.65
